# Local structure and the atoms' vibrations: PtPb3Cl10, polymorph S7

The nominal charges in PtPb3Cl10 are Pt +4, Pb +2 and Cl -1.

Local structure and the atoms' vibrations of polymorph S7: near contacts, from the learned potential's harmonic phonons
| Pair | Contacts in the primitive cell | Mean length (Å) | Static variance (Å²) | Thermal σ² at 20 K (Å²) | At 300 K | Range of lengths (Å) | Range of σ² at 300 K |
| --- | --- | --- | --- | --- | --- | --- | --- |
| Pt–Cl | 12 | 2.314 | 0.0003 | 0.0017 | 0.0026 | 2.293 to 2.339 | 0.0024 to 0.0030 |
| Pb–Cl | 50 | 3.067 | 0.0486 | 0.0055 | 0.0346 | 2.663 to 3.438 | 0.0074 to 0.0937 |

The atoms' vibrations in S7, where β is the reduced partition function ratio for a nominal isotope one unit heavier than the element's mean mass
| Element | Kinetic energy at 300 K (meV) | Mean force constant (N/m) | 1000 ln β per mass unit at 300 K | At 600 K |
| --- | --- | --- | --- | --- |
| Cl | 41.72 | 85 | 3.12 | 0.80 |
| Pt | 41.71 | 471 | 0.58 | 0.15 |
| Pb | 39.13 | 58 | 0.06 | 0.02 |

Limits and warnings
The motion is harmonic, so the peaks are symmetric. These values have no error bar of their own. In a shaken cell the potential's harmonic forces are 1.01 times r²SCAN+rVV10's, and σ² goes as the inverse square root of that ratio when cold and as its inverse when hot.
With the force constants interpolated between the supercell's own wave vectors, S7 has imaginary modes down to 0.34i THz, which are left out of any sum that meets them. At q = (−1/12, −1/6, −1/6) in the conventional cell's reciprocal axes, interpolation gives 0.34i THz, and a supercell that holds that wave vector gives 0.38 THz. So that mode is an artefact of the interpolation. False softness tends to overstate the atoms' thermal motion, and makes other values that hang on the lowest modes less sure.
In S7 56% of the rms force at 600 K isn't harmonic, so its values at that temperature and above are rough.
For Pb in S7 60% of the rms force isn't harmonic at 300 K, so that element's motion is rough from there.
No separate long-range electric term is added to the phonons, so the splitting of longitudinal from transverse optical modes is missing at Γ and rough near it.

Wall time and hardware
The phonons, the pair distributions and the neutron spectra together, in the learned potential, for S7 (28 atoms in the cell): 13 s on one H100 and 20 CPU cores, both shared with up to five other calculations.
